# A search for the voltage window for S95: Fr5Hg

Its self-consistent runs, the preliminary ones and those for corrections included. Energies and band edges depend on the cutoff and k-points, and different programs and functionals share no zero
| Program | Functional | Cutoff (eV) | Cell | Å³/atom | k-points | Energy (eV) | Pressure (GPa) | Largest force (eV/Å) |
| --- | --- | --- | --- | --- | --- | --- | --- | --- |
| VASP | r2scan+rvv10 (spin) | 500 | Fr2Hg2 | 51.696 | 9 | −222.05722 |  | 0.0359 |
| VASP | r2scan+rvv10 (spin) | 600 | Fr2Hg2 | 48.499 | 13 | −222.12457 | 0.009 | 0.0180 |
| VASP | r2scan+rvv10 (spin) | 500 | Fr2Hg2 | 48.499 | 36 | −222.14881 |  | 0.0487 |
| VASP | r2scan+rvv10 | 500 | Fr2Hg2 | 48.499 | 36 | −222.14882 |  | 0.0493 |
| VASP | r2scan+rvv10 | 600 | Fr2Hg2 | 48.499 | 160 | −222.14703 | 0.008 | 0.0117 |
| VASP | r2scan+rvv10 (spin) | 500 | Fr5Hg6 | 49.144 | 8 | −604.28242 |  | 0.0349 |
| VASP | r2scan+rvv10 | 600 | Fr5Hg6 | 46.005 | 9 | −604.43339 | 0.008 | 0.0056 |
| VASP | r2scan+rvv10 (spin) | 500 | Fr5Hg6 | 46.005 | 18 | −604.28290 |  | 0.0284 |
| VASP | r2scan+rvv10 | 500 | Fr5Hg6 | 46.005 | 18 | −604.28290 |  | 0.0280 |
| VASP | r2scan+rvv10 | 600 | Fr5Hg6 | 46.005 | 33 | −604.29092 | 0.116 | 0.0209 |
| VASP | r2scan+rvv10 (spin) | 500 | Fr15Hg1 | 114.070 | 4 | −976.90122 |  | 0.0145 |
| VASP | r2scan+rvv10 (spin) | 600 | Fr15Hg1 | 103.283 | 4 | −977.01577 | −0.005 | 0.0201 |
| VASP | r2scan+rvv10 (spin) | 600 | Fr15Hg1 | 103.692 | 4 | −977.05297 | 0.003 | 0.0267 |
| VASP | r2scan+rvv10 | 500 | Fr15Hg1 | 103.692 | 6 | −977.13867 |  | 0.0252 |
| VASP | r2scan+rvv10 (spin) | 500 | Fr15Hg1 | 103.692 | 6 | −977.19253 |  | 0.0282 |
| VASP | r2scan+rvv10 (spin) | 600 | Fr15Hg1 | 103.692 | 8 | −977.17676 | 0.003 | 0.0297 |
| VASP | r2scan+rvv10 (spin) | 500 | Fr3Hg4 | 47.810 | 8 | −382.14844 |  | 0.0328 |
| VASP | r2scan+rvv10 | 600 | Fr3Hg4 | 45.212 | 9 | −382.14922 | −0.012 | 0.0159 |
| VASP | r2scan+rvv10 (spin) | 500 | Fr3Hg4 | 45.212 | 21 | −382.12985 |  | 0.0495 |
| VASP | r2scan+rvv10 | 500 | Fr3Hg4 | 45.212 | 21 | −382.12985 |  | 0.0496 |
| VASP | r2scan+rvv10 | 600 | Fr3Hg4 | 45.212 | 40 | −382.14958 | 0.086 | 0.0425 |
| VASP | r2scan+rvv10 (spin) | 500 | Fr12Hg1 | 111.004 | 3 | −791.44458 |  | 0.0209 |
| VASP | r2scan+rvv10 | 600 | Fr12Hg1 | 99.044 | 3 | −791.53409 | 0.007 | 0.0080 |
| VASP | r2scan+rvv10 | 600 | Fr12Hg1 | 99.044 | 7 | −791.51242 | −0.019 | 0.0100 |
| VASP | r2scan+rvv10 (spin) | 500 | Fr8Hg1 | 110.730 | 3 | −544.02886 |  | 0.0257 |
| VASP | r2scan+rvv10 (spin) | 600 | Fr8Hg1 | 96.955 | 6 | −544.09872 | 0.007 | 0.0029 |
| VASP | r2scan+rvv10 | 500 | Fr8Hg1 | 96.955 | 11 | −543.99184 |  | 0.0133 |
| VASP | r2scan+rvv10 (spin) | 500 | Fr8Hg1 | 96.955 | 11 | −544.03030 |  | 0.0153 |
| VASP | r2scan+rvv10 (spin) | 600 | Fr8Hg1 | 96.955 | 15 | −544.02910 | 0.024 | 0.0252 |
| VASP | r2scan+rvv10 (spin) | 600 | Fr8Hg1 | 96.955 | 15 | −544.06703 | −0.014 | 0.0175 |
| VASP | r2scan+rvv10 (spin) | 500 | Fr2Hg4 | 40.159 | 8 | −320.05220 |  | 0.0388 |
| VASP | r2scan+rvv10 | 600 | Fr2Hg4 | 37.866 | 11 | −320.15259 | 0.046 | 0.0025 |
| VASP | r2scan+rvv10 (spin) | 500 | Fr2Hg4 | 37.866 | 24 | −320.11385 |  | 0.0195 |
| VASP | r2scan+rvv10 | 500 | Fr2Hg4 | 37.866 | 24 | −320.11385 |  | 0.0193 |
| VASP | r2scan+rvv10 | 600 | Fr2Hg4 | 37.866 | 51 | −320.16029 | 0.068 | 0.0199 |
| VASP | r2scan+rvv10 (spin) | 500 | Fr6Hg1 | 102.794 | 4 | −420.64041 |  | 0.0206 |
| VASP | r2scan+rvv10 | 600 | Fr6Hg1 | 91.585 | 4 | −420.63710 | −0.001 | 0.0060 |
| VASP | r2scan+rvv10 | 600 | Fr6Hg1 | 91.585 | 18 | −420.56756 | −0.002 | 0.0065 |
| VASP | r2scan+rvv10 (spin) | 500 | Fr4Hg4 | 49.991 | 10 | −444.20758 |  | 0.1300 |
| VASP | r2scan+rvv10 | 600 | Fr4Hg4 | 47.710 | 14 | −444.27914 | 0.031 | 0.0191 |
| VASP | r2scan+rvv10 (spin) | 500 | Fr4Hg4 | 47.710 | 37 | −444.25839 |  | 0.0260 |
| VASP | r2scan+rvv10 | 500 | Fr4Hg4 | 47.710 | 37 | −444.25839 |  | 0.0268 |
| VASP | r2scan+rvv10 | 600 | Fr4Hg4 | 47.710 | 76 | −444.28886 | 0.039 | 0.0253 |
| VASP | r2scan+rvv10 (spin) | 500 | Fr4Hg6 | 43.491 | 8 | −542.12706 |  | 0.0375 |
| VASP | r2scan+rvv10 | 600 | Fr4Hg6 | 40.584 | 8 | −542.30122 | −0.005 | 0.0132 |
| VASP | r2scan+rvv10 | 600 | Fr4Hg6 | 40.957 | 10 | −542.19500 | −0.007 | 0.0071 |
| VASP | r2scan+rvv10 | 600 | Fr4Hg6 | 40.888 | 10 | −542.19518 | 0.007 | 0.0099 |
| VASP | r2scan+rvv10 (spin) | 500 | Fr4Hg6 | 40.888 | 18 | −542.08200 |  | 0.0376 |
| VASP | r2scan+rvv10 | 500 | Fr4Hg6 | 40.888 | 18 | −542.08200 |  | 0.0420 |
| VASP | r2scan+rvv10 | 600 | Fr4Hg6 | 40.888 | 34 | −542.12988 | 0.152 | 0.0350 |
| VASP | r2scan+rvv10 (spin) | 500 | Fr7Hg1 | 99.081 | 4 | −482.02816 |  | 0.0608 |
| VASP | r2scan+rvv10 (spin) | 600 | Fr7Hg1 | 92.888 | 4 | −482.12800 | 0.025 | 0.0172 |
| VASP | r2scan+rvv10 (spin) | 600 | Fr7Hg1 | 92.950 | 4 | −482.12788 | 0.025 | 0.0182 |
| VASP | r2scan+rvv10 | 500 | Fr7Hg1 | 92.950 | 8 | −482.11559 |  | 0.0265 |
| VASP | r2scan+rvv10 (spin) | 500 | Fr7Hg1 | 92.950 | 8 | −482.12687 |  | 0.0216 |
| VASP | r2scan+rvv10 (spin) | 600 | Fr7Hg1 | 92.950 | 12 | −482.13137 | 0.046 | 0.0231 |
| VASP | r2scan+rvv10 (spin) | 500 | Fr5Hg4 | 59.162 | 6 | −505.90488 |  | 0.1305 |
| VASP | r2scan+rvv10 | 600 | Fr5Hg4 | 52.276 | 9 | −506.11732 | 0.002 | 0.0236 |
| VASP | r2scan+rvv10 | 600 | Fr5Hg4 | 52.304 | 9 | −506.11770 | −0.001 | 0.0070 |
| VASP | r2scan+rvv10 (spin) | 500 | Fr5Hg4 | 52.304 | 18 | −506.11391 |  | 0.0322 |
| VASP | r2scan+rvv10 | 500 | Fr5Hg4 | 52.304 | 18 | −506.11391 |  | 0.0320 |
| VASP | r2scan+rvv10 | 600 | Fr5Hg4 | 52.304 | 36 | −506.13261 | 0.030 | 0.0203 |
| VASP | r2scan+rvv10 (spin) | 500 | Fr3Hg2 | 59.649 | 8 | −283.93413 |  | 0.1999 |
| VASP | r2scan+rvv10 | 600 | Fr3Hg2 | 54.178 | 11 | −284.00523 | −0.010 | 0.0056 |
| VASP | r2scan+rvv10 (spin) | 500 | Fr3Hg2 | 54.178 | 24 | −284.00164 |  | 0.0237 |
| VASP | r2scan+rvv10 | 500 | Fr3Hg2 | 54.178 | 24 | −284.00162 |  | 0.0242 |
| VASP | r2scan+rvv10 | 600 | Fr3Hg2 | 54.178 | 38 | −284.02448 | −0.010 | 0.0114 |
| VASP | r2scan+rvv10 (spin) | 500 | Hg10Fr12 | 56.712 | 4 | −1233.90533 |  | 0.1238 |
| VASP | r2scan+rvv10 | 600 | Hg10Fr12 | 51.625 | 6 | −1234.34666 | −0.011 | 0.0134 |
| VASP | r2scan+rvv10 (spin) | 500 | Hg10Fr12 | 51.625 | 12 | −1234.23675 |  | 0.0392 |
| VASP | r2scan+rvv10 | 500 | Hg10Fr12 | 51.625 | 12 | −1234.23675 |  | 0.0398 |
| VASP | r2scan+rvv10 | 600 | Hg10Fr12 | 51.625 | 12 | −1234.28630 | 0.009 | 0.0485 |
| VASP | r2scan+rvv10 (spin) | 500 | Fr4Hg2 | 72.724 | 10 | −345.94769 |  | 0.1156 |
| VASP | r2scan+rvv10 | 600 | Fr4Hg2 | 64.646 | 13 | −346.12334 | 0.015 | 0.0140 |
| VASP | r2scan+rvv10 | 600 | Fr4Hg2 | 64.510 | 13 | −346.12353 | 0.007 | 0.0133 |
| VASP | r2scan+rvv10 (spin) | 500 | Fr4Hg2 | 64.510 | 37 | −346.05691 |  | 0.0256 |
| VASP | r2scan+rvv10 | 500 | Fr4Hg2 | 64.510 | 37 | −346.05540 |  | 0.0254 |
| VASP | r2scan+rvv10 | 600 | Fr4Hg2 | 64.510 | 74 | −346.07453 | 0.051 | 0.0136 |
| VASP | r2scan+rvv10 (spin) | 500 | Li1Hg1 | 17.990 | 14 | −53.48404 |  | 0.0000 |
| VASP | r2scan+rvv10 | 600 | Li1Hg1 | 17.354 | 28 | −53.54608 | 0.024 | 0.0000 |
| VASP | r2scan+rvv10 (spin) | 500 | Li1Hg1 | 17.354 | 55 | −53.50031 |  | 0.0000 |
| VASP | r2scan+rvv10 | 500 | Li1Hg1 | 17.354 | 55 | −53.50031 |  | 0.0000 |
| VASP | r2scan+rvv10 | 600 | Li1Hg1 | 17.354 | 140 | −53.51910 | 0.180 | 0.0000 |
| VASP | r2scan+rvv10 (spin) | 500 | Fr4Hg2 | 80.019 | 7 | −345.79209 |  | 0.1066 |
| VASP | r2scan+rvv10 (spin) | 600 | Fr4Hg2 | 70.118 | 9 | −345.82592 | −0.013 | 0.0123 |
| VASP | r2scan+rvv10 (spin) | 600 | Fr4Hg2 | 69.569 | 9 | −345.82698 | −0.003 | 0.0120 |
| VASP | r2scan+rvv10 (spin) | 500 | Fr4Hg2 | 69.569 | 20 | −345.82169 |  | 0.0683 |
| VASP | r2scan+rvv10 | 500 | Fr4Hg2 | 69.569 | 20 | −345.81409 |  | 0.0553 |
| VASP | r2scan+rvv10 (spin) | 600 | Fr4Hg2 | 69.569 | 39 | −345.84952 | 0.019 | 0.0662 |
| VASP | r2scan+rvv10 (spin) | 500 | Li3Hg2 | 17.743 | 18 | −111.31456 |  | 0.0944 |
| VASP | r2scan+rvv10 | 600 | Li3Hg2 | 17.384 | 32 | −111.30284 | 0.051 | 0.0060 |
| VASP | r2scan+rvv10 (spin) | 500 | Li3Hg2 | 17.384 | 78 | −111.21590 |  | 0.0255 |
| VASP | r2scan+rvv10 | 500 | Li3Hg2 | 17.384 | 78 | −111.21591 |  | 0.0214 |
| VASP | r2scan+rvv10 | 600 | Li3Hg2 | 17.384 | 143 | −111.26104 | −0.141 | 0.0072 |
